# The removal of an element for F1-1: NaInAgHgO2

Its self-consistent runs, the preliminary ones and those for corrections included. Energies and band edges depend on the cutoff and k-points, and different programs and functionals share no zero
| Program | Functional | Cutoff (eV) | Cell | Å³/atom | k-points | Energy (eV) | Pressure (GPa) | Largest force (eV/Å) |
| --- | --- | --- | --- | --- | --- | --- | --- | --- |
| VASP | r2scan+rvv10 (spin) | 500 | Ag6Hg6In6O12 | 15.088 | 6 | −634.93654 |  | 0.1768 |
| VASP | r2scan+rvv10 | 600 | Ag6Hg6In6O12 | 14.934 | 20 | −635.14803 | −0.000 | 0.0123 |
| VASP | r2scan+rvv10 (spin) | 500 | Ag6Hg6In6O12 | 18.556 | 6 | −625.10740 |  | 1.9759 |
| VASP | r2scan+rvv10 (spin) | 600 | Ag6Hg6In6O12 | 15.216 | 9 | −633.35894 | 1.541 | 1.0082 |
| VASP | r2scan+rvv10 (spin) | 600 | Ag6Hg6In6O12 | 15.617 | 14 | −634.29012 | −0.004 | 0.0222 |
| VASP | r2scan+rvv10 (spin) | 600 | Ag6Hg6In6O12 | 15.615 | 14 | −634.28990 | −0.103 | 0.0358 |
| VASP | r2scan+rvv10 | 600 | Ag6Hg6In6O12 | 15.602 | 16 | −634.31166 | 0.029 | 0.0161 |
| VASP | r2scan+rvv10 (spin) | 500 | Ag6Hg6In6O12 | 14.934 | 20 | −635.00587 |  | 0.0192 |
| VASP | r2scan+rvv10 | 500 | Ag6Hg6In6O12 | 14.934 | 20 | −635.00588 |  | 0.0140 |
| VASP | r2scan+rvv10 | 600 | Ag6Hg6In6O12 | 14.934 | 48 | −635.16348 | −0.067 | 0.0460 |
| VASP | r2scan+rvv10 (spin) | 500 | Ag6Hg6In6O12 | 15.602 | 20 | −634.14511 |  | 0.0299 |
| VASP | r2scan+rvv10 | 500 | Ag6Hg6In6O12 | 15.602 | 20 | −634.14512 |  | 0.0404 |
| VASP | r2scan+rvv10 | 600 | Ag6Hg6In6O12 | 15.602 | 34 | −634.31190 | 0.009 | 0.0306 |
| VASP | r2scan+rvv10 (spin) | 500 | Ag6Hg2 | 18.303 | 9 | −209.60367 |  | 0.0257 |
| VASP | r2scan+rvv10 | 600 | Ag6Hg2 | 17.900 | 12 | −210.14718 | 0.044 | 0.0015 |
| VASP | r2scan+rvv10 (spin) | 500 | Ag6Hg2 | 17.900 | 24 | −209.84888 |  | 0.0393 |
| VASP | r2scan+rvv10 | 500 | Ag6Hg2 | 17.900 | 24 | −209.84888 |  | 0.0334 |
| VASP | r2scan+rvv10 | 600 | Ag6Hg2 | 17.900 | 40 | −209.99710 | 0.100 | 0.0469 |
| VASP | r2scan+rvv10 (spin) | 500 | Hg4O4 | 16.745 | 16 | −221.33204 |  | 0.0650 |
| VASP | r2scan+rvv10 | 600 | Hg4O4 | 16.084 | 10 | −221.40338 | 0.040 | 0.0021 |
| VASP | r2scan+rvv10 | 600 | Hg4O4 | 16.084 | 36 | −221.39152 | 0.082 | 0.0040 |
| VASP | r2scan+rvv10 (spin) | 500 | In16O24 | 13.093 | 4 | −570.43758 |  | 0.0326 |
| VASP | r2scan+rvv10 | 600 | In16O24 | 13.003 | 3 | −570.41631 | 0.024 | 0.0049 |
| VASP | r2scan+rvv10 | 600 | In16O24 | 13.003 | 8 | −570.43170 | 0.063 | 0.0039 |
| VASP | r2scan+rvv10 (spin) | 500 | Ag6Hg6In6O12 | 17.730 | 7 | −634.11043 |  | 0.3562 |
| VASP | r2scan+rvv10 | 600 | Ag6Hg6In6O12 | 16.280 | 11 | −634.84974 | 0.057 | 0.0372 |
| VASP | r2scan+rvv10 (spin) | 500 | Ag6Hg6In6O12 | 15.602 | 6 | −634.16935 |  | 0.1503 |
| VASP | r2scan+rvv10 | 600 | Ag6Hg6In6O12 | 15.602 | 14 | −634.29094 | 0.002 | 0.0105 |
| VASP | r2scan+rvv10 | 600 | Ag6Hg6In6O12 | 15.602 | 34 | −634.31190 | 0.013 | 0.0384 |
